# A search for the full decomposition for F3-1: Th4Sc2Pd2O13

Its self-consistent runs, the preliminary ones and those for corrections included. Energies and band edges depend on the cutoff and k-points, and different programs and functionals share no zero
| Program | Functional | Cutoff (eV) | Cell | Å³/atom | k-points | Energy (eV) | Pressure (GPa) | Largest force (eV/Å) |
| --- | --- | --- | --- | --- | --- | --- | --- | --- |
| VASP | r2scan+rvv10 (spin) | 500 | Pd2O2 | 12.539 | 18 | −56.13627 |  | 0.0000 |
| VASP | r2scan+rvv10 | 600 | Pd2O2 | 12.369 | 24 | −56.15381 | 0.167 | 0.0000 |
| VASP | r2scan+rvv10 (spin) | 500 | Pd2O2 | 12.369 | 40 | −56.13822 |  | 0.0000 |
| VASP | r2scan+rvv10 | 500 | Pd2O2 | 12.369 | 40 | −56.13822 |  | 0.0000 |
| VASP | r2scan+rvv10 (spin) | 500 | Pd4O4 | 12.369 | 20 | −112.27782 |  | 0.0000 |
| VASP | r2scan+rvv10 | 600 | Pd2O2 | 12.369 | 216 | −56.14972 | 0.126 | 0.0000 |
| VASP | r2scan+rvv10 (spin) | 500 | Sc16O24 | 11.878 | 4 | −512.31870 |  | 0.0277 |
| VASP | r2scan+rvv10 | 600 | Sc16O24 | 11.799 | 3 | −512.43558 | 0.030 | 0.0024 |
| VASP | r2scan+rvv10 | 600 | Sc16O24 | 11.799 | 8 | −512.43739 | 0.024 | 0.0014 |
| VASP | r2scan+rvv10 (spin) | 500 | Th1O2 | 14.642 | 10 | −97.56986 |  | 0.0000 |
| VASP | r2scan+rvv10 | 600 | Th1O2 | 14.566 | 8 | −97.57000 | 0.072 | 0.0000 |
| VASP | r2scan+rvv10 | 600 | Th1O2 | 14.566 | 22 | −97.57021 | 0.070 | 0.0000 |
| VASP | r2scan+rvv10 (spin) | 500 | Sc1Pd1 | 17.860 | 14 | −36.45244 |  | 0.0000 |
| VASP | r2scan+rvv10 | 600 | Sc1Pd1 | 17.718 | 28 | −36.43563 | 0.019 | 0.0000 |
| VASP | r2scan+rvv10 (spin) | 500 | Sc1Pd1 | 17.718 | 55 | −36.44002 |  | 0.0000 |
| VASP | r2scan+rvv10 | 500 | Sc1Pd1 | 17.718 | 55 | −36.44002 |  | 0.0000 |
| VASP | r2scan+rvv10 | 600 | Sc1Pd1 | 17.718 | 140 | −36.45747 | −0.222 | 0.0000 |
